# A search for the first reaction for F1-1: Sr2SnB12O21

Its self-consistent runs, the preliminary ones and those for corrections included. Energies and band edges depend on the cutoff and k-points, and different programs and functionals share no zero
| Program | Functional | Cutoff (eV) | Cell | Å³/atom | k-points | Energy (eV) | Pressure (GPa) | Largest force (eV/Å) |
| --- | --- | --- | --- | --- | --- | --- | --- | --- |
| VASP | r2scan+rvv10 (spin) | 500 | Sn2B8O14 | 8.520 | 12 | −245.70216 |  | 0.1431 |
| VASP | r2scan+rvv10 | 600 | Sn2B8O14 | 8.464 | 8 | −245.71317 | −0.072 | 0.0185 |
| VASP | r2scan+rvv10 | 600 | Sn2B8O14 | 8.464 | 27 | −245.71226 | −0.070 | 0.0182 |
| VASP | r2scan+rvv10 (spin) | 500 | Sr2B8O14 | 8.378 | 12 | −247.12057 |  | 0.0966 |
| VASP | r2scan+rvv10 | 600 | Sr2B8O14 | 8.302 | 8 | −247.12100 | −0.023 | 0.0155 |
| VASP | r2scan+rvv10 | 600 | Sr2B8O14 | 8.302 | 27 | −247.12127 | −0.022 | 0.0155 |
| VASP | r2scan+rvv10 (spin) | 500 | Sn1Au7 | 18.398 | 21 | −370.33078 |  | 0.0700 |
| VASP | r2scan+rvv10 | 600 | Sn1Au7 | 17.955 | 31 | −370.33809 | 0.048 | 0.0069 |
| VASP | r2scan+rvv10 (spin) | 500 | Sn1Au7 | 17.955 | 98 | −370.26050 |  | 0.0379 |
| VASP | r2scan+rvv10 | 500 | Sn1Au7 | 17.955 | 98 | −370.26050 |  | 0.0357 |
| VASP | r2scan+rvv10 | 600 | Sn1Au7 | 17.955 | 182 | −370.28744 | 0.141 | 0.0293 |
| VASP | r2scan+rvv10 (spin) | 500 | B6O9 | 9.215 | 12 | −134.32141 |  | 0.0608 |
| VASP | r2scan+rvv10 | 600 | B6O9 | 8.861 | 7 | −134.36670 | −0.094 | 0.0182 |
| VASP | r2scan+rvv10 | 600 | B6O9 | 8.861 | 28 | −134.36687 | −0.128 | 0.0183 |
| VASP | r2scan+rvv10 (spin) | 500 | Sn2O4 | 12.091 | 15 | −83.33456 |  | 0.0493 |
| VASP | r2scan+rvv10 | 600 | Sn2O4 | 12.034 | 12 | −83.33603 | −0.226 | 0.0032 |
| VASP | r2scan+rvv10 | 600 | Sn2O4 | 12.034 | 42 | −83.34061 | −0.148 | 0.0051 |
| VASP | r2scan+rvv10 (spin) | 500 | Au8Sn1 | 18.409 | 14 | −419.51230 |  | 0.1286 |
| VASP | r2scan+rvv10 | 600 | Au8Sn1 | 18.047 | 17 | −419.66667 | −0.039 | 0.0125 |
| VASP | r2scan+rvv10 | 600 | Au8Sn1 | 17.869 | 16 | −419.69976 | 0.012 | 0.0282 |
| VASP | r2scan+rvv10 | 600 | Au8Sn1 | 17.866 | 17 | −419.63116 | −0.009 | 0.0040 |
| VASP | r2scan+rvv10 (spin) | 500 | Au8Sn1 | 17.866 | 53 | −419.58474 |  | 0.0201 |
| VASP | r2scan+rvv10 | 500 | Au8Sn1 | 17.866 | 53 | −419.58474 |  | 0.0205 |
| VASP | r2scan+rvv10 | 600 | Au8Sn1 | 17.866 | 89 | −419.61396 | 0.338 | 0.0301 |
| VASP | r2scan+rvv10 | 600 | Au8Sn1 | 17.850 | 89 | −419.70294 | −0.070 | 0.0057 |
| VASP | r2scan+rvv10 (spin) | 500 | Sn12O24 | 12.013 | 6 | −499.65001 |  | 0.0407 |
| VASP | r2scan+rvv10 | 600 | Sn12O24 | 11.934 | 6 | −499.66321 | 0.078 | 0.0116 |
| VASP | r2scan+rvv10 | 600 | Sn12O24 | 11.934 | 18 | −499.67825 | 0.056 | 0.0098 |
